# A shear to the peak of the stress for S1: Y2Ta2Po

Its self-consistent runs. More runs aren't shown, and the results use them
| Program | Functional | Cutoff (eV) | Cell | Å³/atom | k-points | Energy (eV) | Pressure (GPa) | Largest force (eV/Å) |
| --- | --- | --- | --- | --- | --- | --- | --- | --- |
| Our DFT code | r2scan+rvv10 | 500 | Y4Ta4Po2 | 26.615 | 146 | −89006.25982 | −0.834 | 0.0002 |
| Our DFT code | r2scan+rvv10 | 500 | Y4Ta4Po2 | 26.615 | 146 | −89006.26150 | −0.819 | 0.0018 |
| Our DFT code | r2scan+rvv10 | 500 | Y4Ta4Po2 | 26.615 | 146 | −89006.26466 | −0.671 | 0.0013 |
| Our DFT code | r2scan+rvv10 | 500 | Y4Ta4Po2 | 26.353 | 146 | −89006.27320 | 0.001 | 0.0004 |
| Our DFT code | r2scan+rvv10 | 500 | Y4Ta4Po2 | 26.356 | 146 | −89006.20679 | 0.068 | 0.0011 |
| Our DFT code | r2scan+rvv10 | 500 | Y4Ta4Po2 | 26.369 | 146 | −89006.20812 | −0.001 | 0.0007 |
| Our DFT code | r2scan+rvv10 | 500 | Y4Ta4Po2 | 26.390 | 146 | −89006.00368 | 0.090 | 0.0003 |
| Our DFT code | r2scan+rvv10 | 500 | Y4Ta4Po2 | 26.412 | 146 | −89006.00400 | −0.007 | 0.0008 |
| Our DFT code | r2scan+rvv10 | 500 | Y4Ta4Po2 | 26.456 | 146 | −89005.67565 | 0.063 | 0.0067 |
| Our DFT code | r2scan+rvv10 | 500 | Y4Ta4Po2 | 26.458 | 146 | −89005.67718 | −0.010 | 0.0036 |
| Our DFT code | r2scan+rvv10 | 500 | Y4Ta4Po2 | 26.501 | 146 | −89005.25053 | 0.036 | 0.0029 |
| Our DFT code | r2scan+rvv10 | 500 | Y4Ta4Po2 | 26.466 | 146 | −89005.26012 | −0.070 | 0.0039 |
| Our DFT code | r2scan+rvv10 | 500 | Y4Ta4Po2 | 26.385 | 146 | −89005.26812 | −0.050 | 0.0048 |
| Our DFT code | r2scan+rvv10 | 500 | Y4Ta4Po2 | 26.365 | 146 | −89005.27044 | −0.024 | 0.0012 |
| Our DFT code | r2scan+rvv10 | 500 | Y4Ta4Po2 | 26.360 | 146 | −89005.27132 | −0.003 | 0.0049 |
| Our DFT code | r2scan+rvv10 | 500 | Y4Ta4Po2 | 26.372 | 146 | −89004.91317 | 0.339 | 0.0123 |
| Our DFT code | r2scan+rvv10 | 500 | Y4Ta4Po2 | 26.689 | 146 | −89004.94780 | −0.532 | 0.0049 |
| Our DFT code | r2scan+rvv10 | 500 | Y4Ta4Po2 | 26.484 | 146 | −89004.95197 | 0.090 | 0.0070 |
| Our DFT code | r2scan+rvv10 | 500 | Y4Ta4Po2 | 26.479 | 146 | −89004.94015 | 0.068 | 0.0077 |
| Our DFT code | r2scan+rvv10 | 500 | Y4Ta4Po2 | 26.513 | 146 | −89004.94733 | −0.025 | 0.0027 |
| Our DFT code | r2scan+rvv10 | 500 | Y4Ta4Po2 | 26.411 | 146 | −89005.48018 | −0.014 | 0.0091 |
| Our DFT code | r2scan+rvv10 | 500 | Y4Ta4Po2 | 26.417 | 146 | −89005.47902 | 0.009 | 0.0031 |
